# Optical properties: Na5SbO, polymorph S4

The nominal charges in Na5SbO are Na +1, Sb -3 and O -2.

Optical properties of Na5SbO in polymorph S4
Structure: S4 (P1), 28 atoms
Method: independent electrons in r²SCAN+rVV10, shifted by 0.09 eV to HSE06's gap
Left out: excitons, local fields (not in the ±; a field response has them), transitions that need a phonon, spin–orbit coupling in the spectrum, bands over 25 eV up
Not converged: absorption just above the edge, and so its onset and a film's efficiency


VASP, diagonal of the static dielectric tensor before the shift (principal values and birefringence use the whole tensor)
     E(ev)        X           Y           Z
    0.000000    6.466200    5.847578    6.069667

VASP, HSE06's levels at the band edges (eV)
 k-point     1 :       0.0000    0.0000    0.0000
  band No.  band energies     occupation
    111       1.0382      2.00000
    112       1.1287      2.00000
    113       2.5468      0.00000
    114       3.2372      0.00000

Direct transitions in r²SCAN+rVV10, with oscillator strengths f along x, y, z
lowest: 1.331 eV at Γ, (Sb p 85% and O p 11%) → (Na s 49% and Sb s 44%), f = 4.6572, 0.0000, 0.7740

First and highest prominent peaks of the mean ε₂ below 11 eV
1.96 eV: 2.62, Sb p → Na s 27% and Sb p → Sb s 25%
3.38 eV: 11.94, Sb p → Na s 22% and Sb p → Na p 11%

Highest prominent peak of the loss function below 25 eV
10.5 eV: 1.80

Colour of daylight after 10 µm (CIELAB)
after the shift: L* 0, a* 0, b* 0
with no shift: L* 0, a* 0, b* 0

Values (± is the change between k-meshes, and at least the last digit)
Gap in r²SCAN+rVV10 (eV): 1.33
Gap in HSE06 (eV): 1.42 ± 0.02
Least direct gap after the shift (eV): 1.42 ± 0.02
Gap in HSE06 with r²SCAN's spin–orbit change (eV): 1.31 ± 0.02
Mean electronic permittivity after the shift: 6.01 ± 0.05
Most that the missing bands could add to it, by the sum rule: 0.55
Mean permittivity with no shift: 6.13
Mean index at 1064 nm: 2.589 ± 0.014
Birefringence at 1064 nm without local fields: 0.162 ± 0.030
Energy at which absorption first reaches 1 per µm (eV): 1.76 ± 0.15
Absorption 0.5 eV above the least direct gap (1/µm): 10.5 ± 8.9
Exciton's binding in the hydrogen model (meV): 49
Exciton's radius in the hydrogen model (Å): 24.2
Ideal solar efficiency of a 500 nm film (%): 21.6 ± 4.4
Solar limit of a perfect absorber with the same gap (%): 33.2 ± 0.3



Wall time and hardware
Rough PBE steps, only to start the orbitals (for the spectrum), in VASP at 600 eV, 28 atoms of S4 (P1), 20 k-points, 150 bands: 140 s on 60 CPU cores (AMD EPYC)
r²SCAN+rVV10, self-consistent (for the spectrum), in VASP at 600 eV, 28 atoms of S4 (P1), 20 k-points, 150 bands: 241 s on 60 CPU cores (AMD EPYC)
r²SCAN+rVV10, dielectric function at the held density (for the spectrum), in VASP at 600 eV, 28 atoms of S4 (P1), 8 k-points, 300 bands: 120 s on 60 CPU cores (AMD EPYC)
r²SCAN+rVV10, dielectric function at the held density (for the spectrum), in VASP at 600 eV, 28 atoms of S4 (P1), 36 k-points, 300 bands: 734 s on 60 CPU cores (AMD EPYC)
r²SCAN+rVV10, dipoles at single k-points at the held density (for the spectrum), in VASP at 600 eV, 28 atoms of S4 (P1), 2 k-points, 180 bands: 60 s on 60 CPU cores (AMD EPYC)
Rough PBE steps, only to start the orbitals (for HSE06's gap), in VASP at 500 eV, 28 atoms of S4 (P1), 5 k-points, 150 bands: 39 s on 60 CPU cores (AMD EPYC)
r²SCAN, self-consistent (for HSE06's gap), in VASP at 500 eV, 28 atoms of S4 (P1), 5 k-points, 150 bands: 57 s on 60 CPU cores (AMD EPYC)
r²SCAN, continued with the band edges' points (for HSE06's gap), in VASP at 500 eV, 28 atoms of S4 (P1), 5 k-points, 138 bands: 38 s on 60 CPU cores (AMD EPYC)
HSE06, self-consistent from converged r²SCAN orbitals (for HSE06's gap), in VASP at 500 eV, 28 atoms of S4 (P1), 5 k-points, 132 bands: 382 s on 60 CPU cores (AMD EPYC)
Rough PBE steps, only to start the orbitals (for the error bar of HSE06's gap), in VASP at 500 eV, 28 atoms of S4 (P1), 4 k-points, 150 bands: 25 s on 60 CPU cores (Intel(R) Xeon(R) Processor)
r²SCAN, self-consistent (for the error bar of HSE06's gap), in VASP at 500 eV, 28 atoms of S4 (P1), 4 k-points, 150 bands: 36 s on 60 CPU cores (Intel(R) Xeon(R) Processor)
r²SCAN, continued with the band edges' points (for the error bar of HSE06's gap), in VASP at 500 eV, 28 atoms of S4 (P1), 4 k-points, 150 bands: 38 s on 60 CPU cores (Intel(R) Xeon(R) Processor)
HSE06, self-consistent from converged r²SCAN orbitals (for the error bar of HSE06's gap), in VASP at 500 eV, 28 atoms of S4 (P1), 4 k-points, 135 bands: 124 s on 60 CPU cores (Intel(R) Xeon(R) Processor)
Rough PBE steps, only to start the orbitals (for the spin–orbit change), in VASP at 500 eV, 28 atoms of S4 (P1), 4 k-points, 150 bands: 24 s on 60 CPU cores (Intel(R) Xeon(R) Processor)
r²SCAN, self-consistent (for the spin–orbit change), in VASP at 500 eV, 28 atoms of S4 (P1), 4 k-points, 150 bands: 38 s on 60 CPU cores (Intel(R) Xeon(R) Processor)
r²SCAN, continued with the band edges' points (for the spin–orbit change), in VASP at 500 eV, 28 atoms of S4 (P1), 4 k-points, 150 bands: 36 s on 60 CPU cores (Intel(R) Xeon(R) Processor)
Rough PBE steps, only to start the orbitals of spinors (for the spin–orbit change), in VASP at 500 eV, 28 atoms of S4 (P1), 4 k-points, 285 bands: 86 s on 60 CPU cores (Intel(R) Xeon(R) Processor)
r²SCAN with spin–orbit coupling, self-consistent (for the spin–orbit change), in VASP at 500 eV, 28 atoms of S4 (P1), 4 k-points, 285 bands: 148 s on 60 CPU cores (Intel(R) Xeon(R) Processor)
r²SCAN with spin–orbit coupling, continued with the band edges' points (for the spin–orbit change), in VASP at 500 eV, 28 atoms of S4 (P1), 4 k-points, 285 bands: 106 s on 60 CPU cores (Intel(R) Xeon(R) Processor)

Further known sources of error: the limited number of empty bands.
